# Phonons of ZnCl2 in DFT: DyZnBi2Cl11

Calculated with VASP (r²SCAN+rVV10) and phonopy.

## The displacements

| Run | Atom | Displacement (Å) | Energy above the undisplaced cell (meV) | Restoring force over displacement (eV/Å²) | Electronic steps |
| --- | --- | --- | --- | --- | --- |
| 1 | Cl 1 | −0.0099 −0.0099 −0.0143 | 1.01 | 6.176 | 13 |
| 2 | Zn 33 | −0.0099 −0.0099 −0.0143 | 1.53 | 7.677 | 13 |
| 3 | Cl 1 | 0.0099 0.0099 0.0143 | 1.44 | 5.929 | 12 |
| 4 | Zn 33 | 0.0099 0.0099 0.0143 | 1.53 | 7.677 | 12 |

## The run that the report quotes

```
DAV:   7    -0.386863514546E+03   -0.24959E-04   -0.18075E-03   752   0.800E-01    0.378E-02
DAV:   8    -0.386863568673E+03   -0.54128E-04   -0.78212E-04   768   0.432E-01    0.334E-02
DAV:   9    -0.386863507572E+03    0.61101E-04   -0.27834E-04   720   0.266E-01    0.166E-02
DAV:  10    -0.386863477574E+03    0.29998E-04   -0.29481E-05   784   0.145E-01    0.994E-03
DAV:  11    -0.386863470874E+03    0.67005E-05   -0.20987E-05   616   0.936E-02    0.449E-03
DAV:  12    -0.386863473229E+03   -0.23556E-05   -0.47579E-06   464   0.321E-02    0.266E-03
DAV:  13    -0.386863474226E+03   -0.99698E-06   -0.25504E-06   376   0.149E-02
   1 F= -.38686347E+03 E0= -.38686347E+03  d E =-.436598E-17
```

```
  FREE ENERGIE OF THE ION-ELECTRON SYSTEM (eV)
  ---------------------------------------------------
  free  energy   TOTEN  =      -386.86347423 eV

  energy  without entropy=     -386.86347423  energy(sigma->0) =     -386.86347423
 POSITION                                       TOTAL-FORCE (eV/Angst)
 -----------------------------------------------------------------------------------
     -7.31544     -5.48658     -9.21690         0.001443     -0.000779     -0.015598
    -10.97317      1.82886     -9.21690        -0.058421     -0.001096     -0.068036
     -7.31544      1.82886     -9.21690         0.005966      0.000419     -0.008483
     -3.65772      1.82886     -9.21690        -0.000280      0.000421     -0.008073
     -7.31544     -1.82886     -9.21690        -0.001154     -0.000096     -0.007909
     -3.65772     -1.82886     -9.21690         0.001149      0.001824     -0.008532
     -7.31544      5.48658     -9.21690         0.003964      0.002170     -0.009591
    -10.97317     -1.82886     -9.21690        -0.003744      0.000235     -0.010310
    -12.80203      0.00000     -6.63542        -0.000858     -0.000081      0.008729
     -9.14431      0.00000     -6.63542         0.000262     -0.000151      0.008856
     -5.48658      0.00000     -6.63542         0.000539      0.000267      0.007749
     -1.82886      0.00000     -6.63542         0.000367      0.000288      0.007694
     -5.48658     -3.65772     -6.63542        -0.000819     -0.000276      0.008918
     -9.14431      3.65772     -6.63542         0.001046      0.000244      0.008679
     -5.48658      3.65772     -6.63542         0.000563      0.000248      0.007605
     -9.14431     -3.65772     -6.63542        -0.000538     -0.000233      0.007480
    -12.80203      0.00000     -1.35132        -0.000481     -0.064832     -0.057663
     -9.14431      0.00000     -1.35132         0.000204     -0.003969      0.004266
     -5.48658      0.00000     -1.35132         0.000386      0.000042      0.006444
     -1.82886      0.00000     -1.35132         0.001827      0.001094      0.005869
     -5.48658     -3.65772     -1.35132        -0.000786      0.000469     -0.000112
     -9.14431      3.65772     -1.35132         0.002140      0.004044      0.004917
     -5.48658      3.65772     -1.35132         0.000367      0.005778      0.006118
     -9.14431     -3.65772     -1.35132        -0.000128     -0.000817      0.006654
     -7.31544     -5.48658     -3.93279        -0.000300     -0.001099     -0.005081
    -10.97317      1.82886     -3.93279        -0.000101     -0.001050     -0.005580
     -7.31544      1.82886     -3.93279         0.000232      0.000326     -0.006710
     -3.65772      1.82886     -3.93279         0.000200      0.000372     -0.006784
     -7.31544     -1.82886     -3.93279        -0.000252      0.000022     -0.006667
     -3.65772     -1.82886     -3.93279         0.000283      0.000808     -0.006695
     -7.31544      5.48658     -3.93279         0.000190      0.001099     -0.005558
    -10.97317     -1.82886     -3.93279        -0.000213      0.000262     -0.005570
     -5.49648     -5.49648     -0.01429         0.070757      0.077432      0.112281
     -9.14431      1.82886      0.00000        -0.017554      0.001007      0.014683
     -5.48658      1.82886      0.00000        -0.002402     -0.002356      0.004196
     -1.82886      1.82886      0.00000        -0.003567      0.001018      0.005053
     -5.48658     -1.82886      0.00000         0.000938     -0.003584      0.004947
     -1.82886     -1.82886      0.00000        -0.004719     -0.004719      0.000803
     -5.48658      5.48658      0.00000         0.000954     -0.017565      0.014684
     -9.14431     -1.82886      0.00000         0.002518      0.002537      0.000808
      0.00000      0.00000     -5.28411         0.000624     -0.000632     -0.002577
    -10.97317      0.00000     -5.28411         0.001145      0.001171     -0.003492
     -7.31544      0.00000     -5.28411        -0.000882     -0.000238     -0.000964
     -3.65772      0.00000     -5.28411        -0.000876     -0.000842     -0.000552
     -7.31544     -3.65772     -5.28411         0.002407      0.002456     -0.001755
     -3.65772     -3.65772     -5.28411        -0.000642      0.000656     -0.002653
     -7.31544      3.65772     -5.28411        -0.001470     -0.001447     -0.001446
     -3.65772      3.65772     -5.28411        -0.000284     -0.000849     -0.001044
 -----------------------------------------------------------------------------------
    total drift:                               -0.000721     -0.002128     -0.003517
```

## Frequencies at the wave vectors that the supercell holds, in THz

(0.500, 0.000, 0.000): 1.28 1.28 1.87 1.87 2.06 2.06 2.79 2.79 4.64 4.64 7.80 7.80 8.01 8.01 8.45 8.45 9.48 9.48

(−0.250, 0.250, 0.000): 1.44 1.63 2.29 2.40 2.62 2.76 3.14 3.28 3.90 3.98 7.62 7.69 8.20 8.27 8.70 8.89 9.13 9.49

(0.500, 0.500, 0.000): 2.18 2.18 3.16 3.16 3.46 3.46 3.51 3.51 4.35 4.35 8.23 8.23 8.28 8.28 9.02 9.02 9.14 9.14
